# A search under pressure: Eu3Nb4CrO16

DFT here is VASP in r²SCAN+rVV10.

S1379 at 15 GPa, as DFT relaxed it:
Cm; a 12.025, b 7.297, c 6.096, α 90.0, β 110.4, γ 90.0
Eu 2a 0.504 0.500 0.953
Eu 4b 0.762 0.261 0.999
Nb 4b 0.017 0.225 0.503
Nb 2a 0.026 0.500 0.058
Nb 2a 0.748 0.500 0.500
Cr 2a 0.242 0.500 0.519
O 2a 0.414 0.500 0.547
O 2a 0.306 0.500 0.852
O 4b 0.865 0.325 0.425
O 4b 0.056 0.311 0.824
O 4b 0.971 0.266 0.140
O 4b 0.200 0.251 0.552
O 2a 0.633 0.500 0.734
O 2a 0.859 0.500 0.834
O 2a 0.065 0.500 0.430
O 2a 0.200 0.500 0.181
O 2a 0.557 0.500 0.345
O 2a 0.700 0.500 0.160
Eu has 9 O at 2.24–2.56 Å; Nb has 7 or 8 O at 1.87–2.31 Å; Cr has 6 O at 1.90–2.01 Å.

VASP's OSZICAR for S1379 at 15 GPa, and the stress from its OUTCAR, to which the script adds a correction for the finite basis (the Pulay stress):
       N       E                     dE             d eps       ncg     rms          rms(c)
DAV:   1    -0.401749418777E+03   -0.40175E+03   -0.27572E-04 25408   0.146E-01    0.698E-02
DAV:   2    -0.401749423448E+03   -0.46707E-05   -0.57444E-05 17856   0.323E-02    0.193E-02
DAV:   3    -0.401749424772E+03   -0.13241E-05   -0.14090E-05 15144   0.216E-02    0.186E-02
DAV:   4    -0.401749425248E+03   -0.47595E-06   -0.56121E-06 12900   0.153E-02    0.141E-02
DAV:   5    -0.401749425312E+03   -0.64341E-07   -0.21824E-06 11512   0.144E-02
   1 F= -.40174943E+03 E0= -.40174942E+03  d E =-.568856E-05  mag=    21.0000
  in kB     140.40262   139.90324   140.06169    -0.00000    -0.00000     0.07339
  external pressure =      140.12 kB  Pullay stress =        0.00 kB

EuNbO4 at 15 GPa, as DFT relaxed it:
P2/c; a 5.074, b 5.262, c 5.214, α 90.0, β 95.1, γ 90.0
Eu 2e 0.000 0.243 0.250
Nb 2f 0.500 0.712 0.250
O 4g 0.738 0.936 0.416
O 4g 0.735 0.446 0.524
Eu has 8 O at 2.30–2.36 Å; Nb has 6 O at 1.85–2.26 Å.

VASP's OSZICAR for EuNbO4 at 15 GPa, and the stress from its OUTCAR, to which the script adds a correction for the finite basis (the Pulay stress):
       N       E                     dE             d eps       ncg     rms          rms(c)
DAV:   1     0.212974439014E+04    0.21297E+04   -0.53301E+04 12588   0.230E+03
DAV:   2     0.287069232095E+03   -0.18427E+04   -0.16419E+04 13592   0.925E+02
DAV:   3    -0.212235181547E+03   -0.49930E+03   -0.44454E+03 17402   0.385E+02
DAV:   4    -0.272659339799E+03   -0.60424E+02   -0.59009E+02 17252   0.149E+02
DAV:   5    -0.275520366083E+03   -0.28610E+01   -0.28176E+01 20296   0.387E+01
DAV:   6    -0.275722158460E+03   -0.20179E+00   -0.20083E+00 22410   0.804E+00    0.151E+02
DAV:   7    -0.217931421746E+03    0.57791E+02   -0.29929E+01 18984   0.444E+01    0.711E+01
DAV:   8    -0.213323298505E+03    0.46081E+01   -0.28723E+01 21520   0.357E+01    0.771E+01
DAV:   9    -0.213904760168E+03   -0.58146E+00   -0.26535E+00 18772   0.100E+01    0.828E+01
DAV:  10    -0.213978676310E+03   -0.73916E-01   -0.30855E-01 22432   0.421E+00    0.893E+01
DAV:  11    -0.214283494766E+03   -0.30482E+00   -0.36095E+00 19514   0.241E+01    0.161E+02
DAV:  12    -0.214213576569E+03    0.69918E-01   -0.93340E-01 20364   0.822E+00    0.122E+02
DAV:  13    -0.214105481025E+03    0.10810E+00   -0.52010E-01 19074   0.540E+00    0.504E+01
DAV:  14    -0.214203129501E+03   -0.97648E-01   -0.22076E-01 18842   0.683E+00    0.686E+01
DAV:  15    -0.214201993443E+03    0.11361E-02   -0.46078E-02 19994   0.139E+00    0.687E+01
DAV:  16    -0.214128232217E+03    0.73761E-01   -0.11995E-01 19682   0.295E+00    0.434E+01
DAV:  17    -0.214111616564E+03    0.16616E-01   -0.49160E-02 21112   0.155E+00    0.280E+01
DAV:  18    -0.214102771810E+03    0.88448E-02   -0.17527E-02 22152   0.119E+00    0.188E+01
DAV:  19    -0.214097612861E+03    0.51589E-02   -0.17731E-02 21440   0.123E+00    0.936E+00
DAV:  20    -0.214097897569E+03   -0.28471E-03   -0.92253E-03 18534   0.731E-01    0.692E+00
DAV:  21    -0.214096768475E+03    0.11291E-02   -0.24160E-03 21464   0.537E-01    0.407E+00
DAV:  22    -0.214096081954E+03    0.68652E-03   -0.27239E-03 21302   0.506E-01    0.102E+00
DAV:  23    -0.214096501155E+03   -0.41920E-03   -0.12162E-03 18848   0.254E-01    0.373E-01
DAV:  24    -0.214096417674E+03    0.83482E-04   -0.21144E-04 21198   0.116E-01    0.381E-01
DAV:  25    -0.214096796971E+03   -0.37930E-03   -0.53144E-04 19696   0.248E-01    0.905E-01
DAV:  26    -0.214096977595E+03   -0.18062E-03   -0.52107E-04 19792   0.240E-01    0.839E-01
DAV:  27    -0.214097003941E+03   -0.26346E-04   -0.29475E-04 19536   0.159E-01    0.530E-01
DAV:  28    -0.214096998622E+03    0.53194E-05   -0.38622E-05 17250   0.569E-02    0.154E-01
DAV:  29    -0.214096994853E+03    0.37690E-05   -0.62747E-06  8824   0.271E-02    0.476E-02
DAV:  30    -0.214096989007E+03    0.58454E-05   -0.73876E-06  9568   0.356E-02    0.240E-01
DAV:  31    -0.214096993890E+03   -0.48826E-05   -0.68499E-06  9396   0.417E-02    0.520E-02
DAV:  32    -0.214096994278E+03   -0.38767E-06   -0.21478E-06  7860   0.129E-02
   1 F= -.21409699E+03 E0= -.21409699E+03  d E =-.822555E-19  mag=    12.0000
  in kB     142.24700   142.31543   142.23905     0.00000     0.00000     0.05386
  external pressure =      142.27 kB  Pullay stress =        0.00 kB

NbCrO4 at 15 GPa, as DFT relaxed it:
P21/c; a 9.376, b 4.708, c 5.097, α 90.0, β 97.9, γ 90.0
Nb 4e 0.842 0.463 0.826
Cr 4e 0.618 0.514 0.355
O 4e 0.809 0.832 0.984
O 4e 0.295 0.692 0.927
O 4e 0.961 0.161 0.660
O 4e 0.572 0.637 0.690
Nb has 7 O at 1.96–2.12 Å; Cr has 6 O at 1.87–2.00 Å; Nb–Cr contacts of 2.98 Å.

VASP's OSZICAR for NbCrO4 at 15 GPa, and the stress from its OUTCAR, to which the script adds a correction for the finite basis (the Pulay stress):
       N       E                     dE             d eps       ncg     rms          rms(c)
DAV:   1     0.587072808196E+04    0.58707E+04   -0.10050E+05 14464   0.242E+03
DAV:   2     0.827001706821E+03   -0.50437E+04   -0.48097E+04 16525   0.121E+03
DAV:   3    -0.269714486364E+03   -0.10967E+04   -0.10023E+04 23395   0.633E+02
DAV:   4    -0.450444004048E+03   -0.18073E+03   -0.16861E+03 24581   0.313E+02
DAV:   5    -0.474630197079E+03   -0.24186E+02   -0.23408E+02 24904   0.111E+02
DAV:   6    -0.478375572459E+03   -0.37454E+01   -0.36069E+01 24808   0.367E+01    0.170E+02
DAV:   7    -0.338899351149E+03    0.13948E+03   -0.73162E+01 22232   0.965E+01    0.757E+01
DAV:   8    -0.324631077654E+03    0.14268E+02   -0.96092E+01 23896   0.699E+01    0.330E+01
DAV:   9    -0.326798812451E+03   -0.21677E+01   -0.14607E+01 24944   0.289E+01    0.371E+01
DAV:  10    -0.327593492613E+03   -0.79468E+00   -0.32643E+00 24368   0.103E+01    0.222E+01
DAV:  11    -0.326805809993E+03    0.78768E+00   -0.53381E+00 22896   0.309E+01    0.905E+00
DAV:  12    -0.326830677738E+03   -0.24868E-01   -0.83135E-01 23960   0.701E+00    0.941E+00
DAV:  13    -0.326980840723E+03   -0.15016E+00   -0.15359E+00 22560   0.105E+01    0.634E+00
DAV:  14    -0.326845616424E+03    0.13522E+00   -0.42814E-01 23712   0.643E+00    0.588E+00
DAV:  15    -0.326789233468E+03    0.56383E-01   -0.23022E-01 23552   0.329E+00    0.105E+00
DAV:  16    -0.326791667036E+03   -0.24336E-02   -0.35133E-02 24288   0.134E+00    0.414E-01
DAV:  17    -0.326792138898E+03   -0.47186E-03   -0.62036E-03 23624   0.557E-01    0.392E-01
DAV:  18    -0.326792053566E+03    0.85333E-04   -0.20329E-03 23776   0.344E-01    0.729E-01
DAV:  19    -0.326792028880E+03    0.24686E-04   -0.87710E-04 22416   0.203E-01    0.274E-01
DAV:  20    -0.326792047963E+03   -0.19083E-04   -0.14016E-04 19712   0.966E-02    0.206E-01
DAV:  21    -0.326792042181E+03    0.57815E-05   -0.22209E-05 11376   0.652E-02
   1 F= -.32679204E+03 E0= -.32679204E+03  d E =-.377970E-44  mag=    11.9999
  in kB     137.59046   137.95011   138.20935     0.00000     0.00000     1.16036
  external pressure =      137.92 kB  Pullay stress =        0.00 kB
